# Phonons of CrO3 in DFT: La2Cr5O18

Calculated with VASP (r²SCAN+rVV10) and phonopy.

## The displacements

| Run | Atom | Displacement (Å) | Energy above the undisplaced cell (meV) | Restoring force over displacement (eV/Å²) | Electronic steps |
| --- | --- | --- | --- | --- | --- |
| 1 | Cr 1 | −0.0113 0.0165 −0.0000 | 15.19 | 57.724 | 17 |
| 2 | Cr 1 | 0.0104 0.0000 0.0171 | 16.12 | 60.745 | 17 |
| 3 | O 17 | −0.0113 0.0165 −0.0000 | 4.80 | 4.640 | 17 |
| 4 | O 17 | 0.0104 0.0000 0.0171 | 11.81 | 39.954 | 16 |
| 5 | O 25 | −0.0113 0.0165 −0.0000 | 9.57 | 29.539 | 17 |
| 6 | O 25 | 0.0104 0.0000 0.0171 | 5.72 | 9.565 | 17 |
| 7 | O 49 | 0.0104 0.0000 0.0171 | 6.60 | 13.807 | 17 |
| 8 | O 49 | −0.0113 0.0165 −0.0000 | 4.59 | 3.834 | 18 |
| 9 | Cr 1 | 0.0113 −0.0165 0.0000 | 15.60 | 57.883 | 17 |
| 10 | Cr 1 | −0.0104 0.0000 −0.0171 | 16.35 | 63.347 | 17 |
| 11 | O 17 | 0.0113 −0.0165 0.0000 | 4.68 | 4.451 | 17 |
| 12 | O 17 | −0.0104 0.0000 −0.0171 | 11.25 | 37.001 | 15 |
| 13 | O 25 | 0.0113 −0.0165 0.0000 | 10.30 | 31.527 | 16 |
| 14 | O 25 | −0.0104 0.0000 −0.0171 | 5.74 | 9.430 | 17 |
| 15 | O 49 | −0.0104 0.0000 −0.0171 | 6.70 | 14.449 | 17 |
| 16 | O 49 | 0.0113 −0.0165 0.0000 | 4.59 | 3.777 | 17 |

## The run that the report quotes

```
DAV:  11    -0.646757467306E+03    0.66387E-05   -0.19023E-04  9312   0.151E-01    0.677E-02
DAV:  12    -0.646757472397E+03   -0.50914E-05   -0.81817E-05  9232   0.613E-02    0.460E-02
DAV:  13    -0.646757462190E+03    0.10208E-04   -0.15030E-05  5504   0.389E-02    0.312E-02
DAV:  14    -0.646757454032E+03    0.81576E-05   -0.16020E-05  6048   0.302E-02    0.163E-02
DAV:  15    -0.646757448901E+03    0.51306E-05   -0.81482E-06  4712   0.209E-02    0.766E-03
DAV:  16    -0.646757446487E+03    0.24145E-05   -0.21629E-06  3968   0.182E-02    0.465E-03
DAV:  17    -0.646757446082E+03    0.40532E-06   -0.16922E-06  3968   0.160E-02
   1 F= -.64675745E+03 E0= -.64675745E+03  d E =-.215929E-42
```

```
  FREE ENERGIE OF THE ION-ELECTRON SYSTEM (eV)
  ---------------------------------------------------
  free  energy   TOTEN  =      -646.75744608 eV

  energy  without entropy=     -646.75744608  energy(sigma->0) =     -646.75744608
 POSITION                                       TOTAL-FORCE (eV/Angst)
 -----------------------------------------------------------------------------------
     -7.10067     -3.15817      3.14415         0.000449     -0.002540     -0.002248
     -1.42013     -3.15817      7.81266         0.000883     -0.001144     -0.005669
     -1.42013     -3.15817      3.14415         0.001717     -0.002907      0.000905
     -1.42013      5.11490      7.81266         0.002165     -0.003914     -0.002825
     -1.42013      0.97837      0.80990         0.002344     -0.002694      0.004194
     -7.10067      0.97837      5.47840         0.005492     -0.000294     -0.022356
     -7.10067      0.97837      0.80990         0.001012     -0.002716     -0.005283
     -1.42013      0.97837      5.47840         0.001868     -0.002229     -0.003413
     -1.42013      6.43136      5.31120        -0.001744      0.013900     -0.000247
     -7.10067     -1.84171      0.64269         0.000037      0.016735      0.003041
     -1.42013     -1.84171      5.31120         0.006050      0.027407      0.007259
     -1.42013     -1.84171      0.64269         0.002787      0.013379      0.002814
     -1.42013      2.29483      2.97695         0.001288      0.017919      0.003580
     -1.42013     -5.97825      7.64545         0.003937      0.030676      0.011054
     -7.10067      2.29483      2.97695         0.000603      0.015634      0.000895
     -1.42013      2.29483      7.64545         0.005188      0.007515     -0.000018
      1.42013     -2.29483      7.64545        -0.038278      0.228057     -0.197562
     -4.26040      5.97825      2.97694         0.000645     -0.021023      0.009496
     -4.26040     -2.29483      7.64545         0.003157     -0.017376      0.002899
     -4.26040     -2.29483      2.97695         0.001176     -0.021345      0.004070
     -4.26040      1.84171      5.31120         0.002099     -0.011714     -0.000190
     -4.26040      1.84171      0.64269        -0.000465     -0.012919      0.002011
      1.42013      1.84171      5.31120        -0.000919     -0.029470      0.007284
     -4.26040     -6.43136      0.64269         0.001687     -0.017968      0.004040
      1.42013     -0.97837      5.47840        -0.033326     -0.092677     -0.871586
     -9.94094     -0.97837      0.80990         0.001610      0.002241      0.002041
     -4.26040     -0.97837      5.47840         0.002483      0.002258     -0.006124
     -4.26040     -0.97837      0.80990         0.000250      0.002848      0.014957
     -4.26040      3.15817      3.14415         0.000988      0.002867     -0.002048
      1.42013      3.15817      7.81265        -0.000722      0.002724     -0.004848
     -4.26040     -5.11490      3.14415         0.001333      0.003356      0.002796
     -4.26040      3.15817      7.81265         0.002357      0.000929     -0.000915
      2.84027     -0.00000      7.57883        -0.184964     -0.083210     -0.132668
     -8.52080      0.00000      2.91033        -0.008981     -0.005116      0.006201
     -2.84027     -0.00000      7.57883         0.028665      0.013624      0.002500
     -2.84027      0.00000      2.91033         0.009505      0.005312      0.003790
     -2.84027      4.13654      5.24458         0.000681      0.001616      0.001276
     -2.84027      4.13654      0.57608         0.001512      0.001625      0.003258
     -2.84027     -4.13654      5.24458         0.001373      0.000756      0.000297
     -2.84027     -4.13654      0.57608        -0.000004     -0.002214      0.003420
     -5.68054      0.00000      7.57883         0.040832     -0.023177      0.004339
     -5.68054     -0.00000      2.91033        -0.009232      0.005992      0.001903
     -0.00000      0.00000      7.57883        -0.048502      0.018303     -0.022917
     -0.00000     -0.00000      2.91033         0.011022     -0.005960      0.008063
     -0.00000      4.13654      5.24458         0.006406     -0.003792      0.001387
     -5.68054     -4.13654      0.57608        -0.000981      0.000227      0.003441
     -0.00000     -4.13654      5.24458        -0.006576      0.007701      0.000960
     -5.68054      4.13654      0.57608         0.002003     -0.001329      0.003190
      1.40974     -0.85215      7.01741         0.410028     -0.056281      1.232654
     -4.26040      7.42092      2.36599        -0.002777      0.019989     -0.022625
     -4.26040     -0.85215      7.03450        -0.039502      0.014894      0.002363
     -4.26040     -0.85215      2.36600        -0.002926      0.008507     -0.021777
     -4.26040      3.28439      4.70025         0.000135     -0.000452     -0.001291
     -4.26040      3.28439      0.03174        -0.000037      0.005547     -0.001695
     -4.26040     -4.98868      4.70025        -0.004498      0.020707     -0.007911
     -4.26040     -4.98868      0.03174        -0.004371      0.014505     -0.008654
     -1.42013      4.98868      4.70025        -0.001264     -0.008726     -0.001189
     -7.10067     -3.28439      0.03174         0.000536     -0.012782     -0.002579
     -1.42013     -3.28439      4.70025        -0.006433     -0.028489     -0.006564
     -7.10067      4.98868      0.03174        -0.008130     -0.002138     -0.005308
     -1.42013      0.85215      2.36599        -0.015548     -0.009501     -0.012522
     -1.42013     -7.42092      7.03450        -0.092108     -0.047037      0.012945
     -7.10067      0.85215      2.36599         0.008896     -0.008321      0.001762
     -1.42013      0.85215      7.03450        -0.062911      0.013703     -0.004050
 -----------------------------------------------------------------------------------
    total drift:                               -0.064369     -0.001482     -0.058713
```

## Frequencies at the wave vectors that the supercell holds, in THz

(0.000, 0.500, 0.000): 0.86 1.36 1.92 2.58 2.83 3.32 3.59 6.42 6.53 6.67 7.54 9.71 10.47 10.72 11.69 12.59 15.55 17.32 20.63 28.38 31.79 31.84 32.26 32.53

(0.250, 0.375, 0.500): 1.25 1.62 2.12 2.19 3.26 3.38 5.76 5.81 6.90 6.98 7.99 8.16 10.65 10.74 12.21 12.24 16.13 16.28 26.40 26.89 31.61 31.78 32.18 32.60

(0.500, 0.250, 0.000): 1.37 1.57 2.24 2.42 2.61 2.64 2.92 6.22 6.59 7.07 7.35 9.74 10.35 10.75 12.09 12.52 15.38 17.42 20.64 27.40 31.38 32.12 32.48 33.01
